# A pull to the peak of the stress for S1: MnAsTe4F

Its self-consistent runs, the preliminary ones and those for corrections included. Energies and band edges depend on the cutoff and k-points, and different programs and functionals share no zero
| Program | Functional | Cutoff (eV) | Cell | Å³/atom | k-points | Energy (eV) | Pressure (GPa) | Largest force (eV/Å) |
| --- | --- | --- | --- | --- | --- | --- | --- | --- |
| Our DFT code | r2scan+rvv10 (spin) | 500 | Mn4As4Te16F4 | 26.729 | 26 | −150194.76578 | −0.180 | 0.0011 |
| Our DFT code | r2scan+rvv10 (spin) | 500 | Mn4As4Te16F4 | 26.997 | 26 | −150194.74146 | −0.582 | 0.0017 |
| Our DFT code | r2scan+rvv10 (spin) | 500 | Mn4As4Te16F4 | 26.997 | 46 | −150194.74901 | −0.591 | 0.0015 |
| Our DFT code | r2scan+rvv10 (spin) | 500 | Mn4As4Te16F4 | 26.997 | 26 | −150194.75149 | −0.464 | 0.0015 |
| Our DFT code | r2scan+rvv10 (spin) | 500 | Mn4As4Te16F4 | 26.728 | 26 | −150194.75417 | −0.241 | 0.0013 |
| Our DFT code | r2scan+rvv10 (spin) | 500 | Mn4As4Te16F4 | 26.728 | 26 | −150194.75690 | −0.195 | 0.0018 |
| Our DFT code | r2scan+rvv10 (spin) | 500 | Mn4As4Te16F4 | 26.728 | 26 | −150194.76198 | −0.168 | 0.0009 |
| Our DFT code | r2scan+rvv10 (spin) | 500 | Mn4As4Te16F4 | 26.697 | 26 | −150194.76643 | −0.125 | 0.0024 |
| Our DFT code | r2scan+rvv10 (spin) | 500 | Mn4As4Te16F4 | 26.700 | 26 | −150194.76643 | −0.127 | 0.0024 |
| Our DFT code | r2scan+rvv10 (spin) | 500 | Mn4As4Te16F4 | 26.941 | 26 | −150194.62314 | 0.144 | 0.0014 |
| Our DFT code | r2scan+rvv10 (spin) | 500 | Mn4As4Te16F4 | 27.320 | 26 | −150194.65111 | −0.402 | 0.0022 |
| Our DFT code | r2scan+rvv10 (spin) | 500 | Mn4As4Te16F4 | 27.321 | 26 | −150194.65170 | −0.407 | 0.0018 |
| Our DFT code | r2scan+rvv10 (spin) | 500 | Mn4As4Te16F4 | 27.322 | 26 | −150194.65172 | −0.408 | 0.0007 |
| Our DFT code | r2scan+rvv10 (spin) | 500 | Mn4As4Te16F4 | 28.134 | 26 | −150194.35967 | −0.576 | 0.0022 |
| Our DFT code | r2scan+rvv10 (spin) | 500 | Mn4As4Te16F4 | 28.196 | 26 | −150194.36078 | −0.620 | 0.0024 |
| Our DFT code | r2scan+rvv10 (spin) | 500 | Mn4As4Te16F4 | 28.202 | 26 | −150194.36076 | −0.625 | 0.0010 |
| Our DFT code | r2scan+rvv10 (spin) | 500 | Mn4As4Te16F4 | 29.068 | 26 | −150194.01216 | −0.481 | 0.0022 |
| Our DFT code | r2scan+rvv10 (spin) | 500 | Mn4As4Te16F4 | 29.203 | 26 | −150194.01904 | −0.554 | 0.0015 |
| Our DFT code | r2scan+rvv10 (spin) | 500 | Mn4As4Te16F4 | 29.244 | 26 | −150194.02004 | −0.579 | 0.0015 |
| Our DFT code | r2scan+rvv10 (spin) | 500 | Mn4As4Te16F4 | 27.764 | 26 | −150194.52078 | −0.549 | 0.0016 |
| Our DFT code | r2scan+rvv10 (spin) | 500 | Mn4As4Te16F4 | 27.751 | 26 | −150194.52082 | −0.539 | 0.0019 |
| Our DFT code | r2scan+rvv10 (spin) | 500 | Mn4As4Te16F4 | 28.724 | 26 | −150194.18614 | −0.643 | 0.0012 |
| Our DFT code | r2scan+rvv10 (spin) | 500 | Mn4As4Te16F4 | 28.985 | 26 | −150194.10071 | −0.611 | 0.0017 |
